# Thermal expansion and heat capacity: SrCoCu3O4, polymorph F1

The nominal charges in SrCoCu3O4 are Sr +2, Co +3, Cu +1 and O -2.

Thermal expansion and heat capacity of polymorph F1, from harmonic phonons in the learned potential
Polymorph F1's values are those of ordering F1-1 (C2/c, 18 atoms) alone. It stands for 100% of the weight at 300 K, which is its own and that of any other orderings that weren't calculated and are assigned to it. It is periodic, so disorder among the sites isn't included.
| At 300 K | Value | Error bar | The bar covers |
| --- | --- | --- | --- |
| Volume expansion, first order (10⁻⁶/K) | 16.5 | ±1.9 | supercell, mesh and strain; the two theories |
| Volume expansion, quasi-harmonic over volume (10⁻⁶/K) | 18.4 | ±1.9 | the two theories; the fit's range |
| Grüneisen parameter, αBV/Cv | 0.62 | ±0.07 | supercell, mesh and strain; the two theories |
| Cp (J/(K mol of atoms)) | 20.63 | ±0.01 | supercell, mesh and strain; the expansion's bar |
| Vibrational entropy (J/(K mol of atoms)) | 24.88 | ±0.01 | supercell, mesh and strain |
| Static bulk modulus (GPa) | 94.0 | ±0.1 | supercell, mesh and strain |
| Bulk modulus, quasi-harmonic over volume (GPa) | 88.5 | ±0.2 | the fit's range |
| Cp (J/(g K)) | 0.463 | ±0.001 | supercell, mesh and strain; the expansion's bar |
| Debye temperature of the hot limit, from the mean square frequency (K) | 639 | not calculated | nothing |

Linear expansion of F1 at 300 K, to first order (10⁻⁶/K)
| Run | Along a | Along b | Along c | Least principal value | Middle | Greatest |
| --- | --- | --- | --- | --- | --- | --- |
| Main | −3.3 | 14.0 | 6.3 | −5.9 | 8.5 | 14.0 |
| Repeated with other settings | −3.3 | 14.0 | 6.3 | −5.9 | 8.4 | 14.0 |

Against temperature
| T (K) | Volume expansion, first order (10⁻⁶/K) | Volume expansion, quasi-harmonic over volume (10⁻⁶/K) | Cp, first order (J/(g K)) | Bulk modulus, quasi-harmonic over volume (GPa) |
| --- | --- | --- | --- | --- |
| 100 | 5.1 | 5.8 | 0.237 | 91.4 |
| 200 | 12.4 | 13.7 | 0.387 | 90.1 |
| 300 | 16.5 | 18.4 | 0.463 | 88.5 |
| 400 | 18.6 | 21.2 | 0.501 | 86.8 |
| 600 | 20.5 | 24.6 | 0.536 | 83.3 |
| 900 | 21.4 | 28.2 | 0.555 | 77.8 |

Sources of the error bar on the first-order volume expansion of F1, added in quadrature
| Source | Arithmetic | Change (10⁻⁶/K) |
| --- | --- | --- |
| supercell, mesh and strain | 16.55 − 16.54 | 0.01 |
| the two theories | 18.43 − 16.54 | 1.89 |

Limits and warnings
No bar covers anharmonicity beyond the quasi-harmonic level or the functional's error.
The potential has no spins, so magnetic order, its heat capacity and its coupling to the lattice are left out.
No separate long-range electric term is added to the phonons, so the splitting of longitudinal from transverse optical modes is missing at Γ and rough near it.
Values above room temperature assume that the phase survives.

Wall time and hardware
The relaxation and the phonons at rest, under strain and at each volume, with their tests, in the learned potential, for F1 (18 atoms in the cell): 110 s on one H100 and 20 CPU cores, both shared with up to five other calculations.
